# A search under pressure: Pd2SCl6

DFT here is VASP in r²SCAN+rVV10.

S48 at 5 GPa, as DFT relaxed it:
P1; a 3.533, b 6.470, c 15.448, α 83.9, β 89.9, γ 89.4
Pd 0.517 0.426 0.835
Pd 0.018 0.095 0.160
Pd 0.016 0.926 0.835
Pd 0.517 0.595 0.160
S 0.606 0.268 0.466
S 0.106 0.752 0.529
Cl 0.277 0.978 0.601
Cl 0.260 0.155 0.924
Cl 0.768 0.369 0.070
Cl 0.776 0.696 0.747
Cl 0.268 0.823 0.251
Cl 0.761 0.198 0.744
Cl 0.270 0.323 0.248
Cl 0.274 0.655 0.925
Cl 0.767 0.868 0.071
Cl 0.777 0.531 0.394
Cl 0.296 0.489 0.600
Cl 0.796 0.041 0.395
Pd has 4 Cl at 2.29–2.31 Å; S–Cl contacts of 2.02–2.03 Å.

VASP's OSZICAR for S48 at 5 GPa, and the stress from its OUTCAR, to which the script adds a correction for the finite basis (the Pulay stress):
       N       E                     dE             d eps       ncg     rms          rms(c)
DAV:   1    -0.182526807478E+03   -0.18253E+03   -0.20945E+01 10296   0.210E+01    0.135E+01
DAV:   2    -0.190087416991E+03   -0.75606E+01   -0.24504E+02 10880   0.624E+01    0.296E+01
DAV:   3    -0.176756312899E+03    0.13331E+02   -0.85269E+01 10154   0.418E+01    0.588E+00
DAV:   4    -0.177863582107E+03   -0.11073E+01   -0.41330E+00  9520   0.155E+01    0.413E+00
DAV:   5    -0.177800956571E+03    0.62626E-01   -0.57181E-01 10232   0.411E+00    0.305E+00
DAV:   6    -0.177754923000E+03    0.46034E-01   -0.56451E-02 10024   0.136E+00    0.234E+00
DAV:   7    -0.177684087449E+03    0.70836E-01   -0.76249E-02 10008   0.277E+00    0.109E+00
DAV:   8    -0.177675716677E+03    0.83708E-02   -0.94927E-02 11192   0.228E+00    0.611E-01
DAV:   9    -0.177676561303E+03   -0.84463E-03   -0.16754E-02  9288   0.623E-01    0.518E-01
DAV:  10    -0.177676140887E+03    0.42042E-03   -0.90305E-04 11064   0.238E-01    0.428E-01
DAV:  11    -0.177675691574E+03    0.44931E-03   -0.28489E-03  9672   0.360E-01    0.244E-01
DAV:  12    -0.177675551579E+03    0.13999E-03   -0.91121E-04 10024   0.266E-01    0.195E-01
DAV:  13    -0.177675492115E+03    0.59464E-04   -0.14932E-04  9584   0.977E-02    0.126E-01
DAV:  14    -0.177675440353E+03    0.51762E-04   -0.15137E-04  9488   0.751E-02    0.364E-02
DAV:  15    -0.177675419198E+03    0.21155E-04   -0.35678E-05  7840   0.374E-02    0.190E-02
DAV:  16    -0.177675404731E+03    0.14467E-04   -0.15852E-05  5752   0.270E-02    0.165E-02
DAV:  17    -0.177675393183E+03    0.11548E-04   -0.19246E-05  6072   0.259E-02    0.112E-02
DAV:  18    -0.177675391870E+03    0.13128E-05   -0.13609E-05  5624   0.184E-02
   1 F= -.17767539E+03 E0= -.17767539E+03  d E =-.557528E-21
  in kB      47.48340    47.05088    46.89096     0.10732     0.04883     0.00082
  external pressure =       47.14 kB  Pullay stress =        0.00 kB

S65 at 5 GPa, as DFT relaxed it:
P-1; a 3.535, b 12.947, c 16.073, α 72.7, β 89.8, γ 89.4
Pd 2i 0.495 0.373 0.837
Pd 2i 0.997 0.377 0.162
Pd 2i 0.494 0.127 0.162
Pd 2i 0.998 0.123 0.838
S 2i 0.408 0.137 0.467
S 2i 0.903 0.363 0.533
Cl 2i 0.752 0.465 0.926
Cl 2i 0.235 0.282 0.749
Cl 2i 0.739 0.214 0.927
Cl 2i 0.252 0.533 0.746
Cl 2i 0.740 0.967 0.253
Cl 2i 0.249 0.285 0.072
Cl 2i 0.746 0.219 0.250
Cl 2i 0.242 0.035 0.073
Cl 2i 0.223 0.286 0.398
Cl 2i 0.696 0.459 0.602
Cl 2i 0.214 0.041 0.397
Cl 2i 0.737 0.213 0.603
Pd has 4 Cl at 2.29–2.31 Å; S–Cl contacts of 2.02–2.03 Å.

VASP's OSZICAR for S65 at 5 GPa, and the stress from its OUTCAR, to which the script adds a correction for the finite basis (the Pulay stress):
       N       E                     dE             d eps       ncg     rms          rms(c)
DAV:   1    -0.355395432699E+03   -0.35540E+03   -0.70951E+00  9272   0.122E+01    0.398E+00
DAV:   2    -0.355285921643E+03    0.10951E+00   -0.10767E+00 10018   0.701E+00    0.297E+00
DAV:   3    -0.355290885363E+03   -0.49637E-02   -0.24018E-01 10096   0.294E+00    0.209E+00
DAV:   4    -0.355294906888E+03   -0.40215E-02   -0.39447E-02 11228   0.110E+00    0.845E-01
DAV:   5    -0.355296079463E+03   -0.11726E-02   -0.10522E-02 10744   0.603E-01    0.214E-01
DAV:   6    -0.355295886810E+03    0.19265E-03   -0.16914E-03 10664   0.319E-01    0.164E-01
DAV:   7    -0.355295908741E+03   -0.21930E-04   -0.73076E-04  9696   0.112E-01    0.736E-02
DAV:   8    -0.355295904401E+03    0.43401E-05   -0.10183E-04  8206   0.468E-02
   1 F= -.35529590E+03 E0= -.35529590E+03  d E =-.575631E-14
  in kB      47.53410    46.08627    47.25133    -0.11234     0.01444    -0.07462
  external pressure =       46.96 kB  Pullay stress =        0.00 kB

P1 at 5 GPa, as DFT relaxed it:
P1; a 3.528, b 6.474, c 30.716, α 90.0, β 90.2, γ 90.0
Pd 0.008 0.987 0.830
Pd 0.004 0.235 0.667
Pd 0.508 0.487 0.829
Pd 0.505 0.735 0.667
Pd 0.989 0.235 0.330
Pd 0.983 0.986 0.167
Pd 0.488 0.735 0.330
Pd 0.483 0.486 0.167
S 0.397 0.238 0.016
S 0.595 0.736 0.981
S 0.583 0.489 0.483
S 0.084 0.989 0.514
Cl 0.779 0.491 0.946
Cl 0.272 0.744 0.549
Cl 0.792 0.981 0.948
Cl 0.264 0.233 0.550
Cl 0.755 0.486 0.622
Cl 0.260 0.236 0.875
Cl 0.257 0.486 0.712
Cl 0.756 0.235 0.785
Cl 0.256 0.986 0.712
Cl 0.760 0.735 0.785
Cl 0.265 0.737 0.874
Cl 0.755 0.986 0.623
Cl 0.759 0.733 0.447
Cl 0.213 0.482 0.050
Cl 0.768 0.243 0.448
Cl 0.199 0.992 0.049
Cl 0.729 0.236 0.123
Cl 0.244 0.485 0.374
Cl 0.235 0.236 0.212
Cl 0.739 0.486 0.285
Cl 0.233 0.736 0.212
Cl 0.736 0.986 0.285
Cl 0.241 0.986 0.375
Cl 0.728 0.737 0.122
Pd has 4 Cl at 2.29–2.31 Å; S–Cl contacts of 2.02–2.03 Å.

VASP's OSZICAR for P1 at 5 GPa, and the stress from its OUTCAR, to which the script adds a correction for the finite basis (the Pulay stress):
       N       E                     dE             d eps       ncg     rms          rms(c)
DAV:   1     0.425436489969E+04    0.42544E+04   -0.18983E+05  7012   0.181E+03
DAV:   2     0.143392404649E+03   -0.41110E+04   -0.38037E+04  7748   0.678E+02
DAV:   3    -0.460910893715E+03   -0.60430E+03   -0.57926E+03 10456   0.271E+02
DAV:   4    -0.499091145565E+03   -0.38180E+02   -0.36700E+02  9944   0.855E+01
DAV:   5    -0.501383459091E+03   -0.22923E+01   -0.22701E+01 10496   0.183E+01
DAV:   6    -0.501511248015E+03   -0.12779E+00   -0.12696E+00  9832   0.378E+00    0.916E+01
DAV:   7    -0.368081972026E+03    0.13343E+03   -0.33782E+01  9070   0.332E+01    0.765E+01
DAV:   8    -0.354881384403E+03    0.13201E+02   -0.41905E+01 10944   0.346E+01    0.607E+01
DAV:   9    -0.355652325792E+03   -0.77094E+00   -0.63952E+00 10228   0.969E+00    0.627E+01
DAV:  10    -0.360667317848E+03   -0.50150E+01   -0.97765E+00 10568   0.267E+01    0.670E+01
DAV:  11    -0.362667074351E+03   -0.19998E+01   -0.27131E+00  9720   0.620E+00    0.498E+01
DAV:  12    -0.358622296888E+03    0.40448E+01   -0.11999E+01 10136   0.334E+01    0.146E+01
DAV:  13    -0.356808690831E+03    0.18136E+01   -0.74043E+00  9752   0.133E+01    0.184E+01
DAV:  14    -0.356265237459E+03    0.54345E+00   -0.74101E-01  9752   0.295E+00    0.194E+01
DAV:  15    -0.355715468505E+03    0.54977E+00   -0.14253E+00 11290   0.223E+00    0.171E+01
DAV:  16    -0.355578356410E+03    0.13711E+00   -0.17282E-01  9094   0.156E+00    0.159E+01
DAV:  17    -0.355382973848E+03    0.19538E+00   -0.15113E-01  9936   0.150E+00    0.121E+01
DAV:  18    -0.355267250486E+03    0.11572E+00   -0.25259E-01  9648   0.189E+00    0.523E+00
DAV:  19    -0.355275402420E+03   -0.81519E-02   -0.81839E-02  8548   0.759E-01    0.552E+00
DAV:  20    -0.355274999881E+03    0.40254E-03   -0.49931E-03 10432   0.268E-01    0.513E+00
DAV:  21    -0.355273900458E+03    0.10994E-02   -0.42056E-04  8790   0.984E-02    0.500E+00
DAV:  22    -0.355274688081E+03   -0.78762E-03   -0.13189E-03 10336   0.340E-01    0.482E+00
DAV:  23    -0.355319751141E+03   -0.45063E-01   -0.10588E-01  9888   0.279E+00    0.264E+00
DAV:  24    -0.355280760321E+03    0.38991E-01   -0.82147E-02  9420   0.225E+00    0.176E+00
DAV:  25    -0.355277933789E+03    0.28265E-02   -0.23067E-02  9864   0.574E-01    0.152E+00
DAV:  26    -0.355279524635E+03   -0.15908E-02   -0.22504E-03  8894   0.207E-01    0.148E+00
DAV:  27    -0.355278279638E+03    0.12450E-02   -0.34249E-04  9104   0.946E-02    0.143E+00
DAV:  28    -0.355276769860E+03    0.15098E-02   -0.32702E-04  8544   0.162E-01    0.126E+00
DAV:  29    -0.355267702321E+03    0.90675E-02   -0.15377E-02  9888   0.109E+00    0.505E-01
DAV:  30    -0.355263058735E+03    0.46436E-02   -0.76544E-03  9516   0.537E-01    0.512E-01
DAV:  31    -0.355259627610E+03    0.34311E-02   -0.30172E-03  9944   0.212E-01    0.420E-01
DAV:  32    -0.355257655227E+03    0.19724E-02   -0.89972E-04  9544   0.158E-01    0.326E-01
DAV:  33    -0.355257594524E+03    0.60702E-04   -0.49722E-04  7896   0.676E-02    0.320E-01
DAV:  34    -0.355257528522E+03    0.66003E-04   -0.17316E-05  4790   0.266E-02    0.316E-01
DAV:  35    -0.355257394170E+03    0.13435E-03   -0.48353E-06  4008   0.289E-02    0.312E-01
DAV:  36    -0.355256754076E+03    0.64009E-03   -0.13943E-05  5052   0.387E-02    0.311E-01
DAV:  37    -0.355249139083E+03    0.76150E-02   -0.25726E-03 10180   0.410E-01    0.360E-01
DAV:  38    -0.355248645439E+03    0.49364E-03   -0.25252E-03  8500   0.134E-01    0.311E-01
DAV:  39    -0.355248700734E+03   -0.55296E-04   -0.27711E-04  8616   0.554E-02    0.308E-01
DAV:  40    -0.355248866139E+03   -0.16541E-03   -0.52308E-06  4064   0.205E-02    0.319E-01
DAV:  41    -0.355248900646E+03   -0.34507E-04   -0.64250E-06  4000   0.125E-02    0.324E-01
DAV:  42    -0.355248912267E+03   -0.11621E-04   -0.32981E-06  3776   0.184E-02    0.317E-01
DAV:  43    -0.355248910350E+03    0.19170E-05   -0.27624E-06  3672   0.929E-03
   1 F= -.35524891E+03 E0= -.35524891E+03  d E =-.190522E-18
  in kB      45.24239    45.94651    44.82545     0.12643     0.02291     0.29015
  external pressure =       45.34 kB  Pullay stress =        0.00 kB

S2 at 5 GPa, as DFT relaxed it:
P-1; a 6.889, b 7.412, c 8.305, α 115.2, β 97.4, γ 98.6
Pd 2i 0.627 0.050 0.687
Pd 1c 0.000 0.500 0.000
Pd 1e 0.500 0.500 0.000
S 2i 0.351 0.241 0.315
Cl 2i 0.882 0.659 0.581
Cl 2i 0.702 0.084 0.336
Cl 2i 0.752 0.866 0.955
Cl 2i 0.254 0.634 0.901
Cl 2i 0.453 0.646 0.292
Cl 2i 0.967 0.195 0.744
Pd has 4 S/Cl at 2.18–2.34 Å; S–Cl contacts of 2.01–2.02 Å.

VASP's OSZICAR for S2 at 5 GPa, and the stress from its OUTCAR, to which the script adds a correction for the finite basis (the Pulay stress):
       N       E                     dE             d eps       ncg     rms          rms(c)
DAV:   1    -0.178017645521E+03   -0.17802E+03   -0.36580E+00  6302   0.108E+01    0.300E+00
DAV:   2    -0.178027093772E+03   -0.94483E-02   -0.25611E-01  9789   0.371E+00    0.206E+00
DAV:   3    -0.178029177030E+03   -0.20833E-02   -0.18853E-02  8748   0.128E+00    0.115E+00
DAV:   4    -0.178030273506E+03   -0.10965E-02   -0.90099E-03  8984   0.719E-01    0.163E-01
DAV:   5    -0.178030242627E+03    0.30879E-04   -0.10762E-03  8762   0.298E-01    0.904E-02
DAV:   6    -0.178030240258E+03    0.23690E-05   -0.16356E-04  9010   0.104E-01    0.508E-02
DAV:   7    -0.178030247589E+03   -0.73312E-05   -0.36743E-05  7013   0.314E-02    0.194E-02
DAV:   8    -0.178030248579E+03   -0.98998E-06   -0.30335E-06  3752   0.155E-02
   1 F= -.17803025E+03 E0= -.17803025E+03  d E =-.160192E-46
  in kB      47.79966    48.03604    48.26482    -0.39324    -0.00944    -0.10360
  external pressure =       48.03 kB  Pullay stress =        0.00 kB

PdCl2 at 5 GPa, as DFT relaxed it:
P21/c; a 5.276, b 3.523, c 6.435, α 90.0, β 108.1, γ 90.0
Pd 2d 0.500 0.500 0.000
Cl 4e 0.776 0.742 0.818
Pd has 4 Cl at 2.29–2.30 Å.

VASP's OSZICAR for PdCl2 at 5 GPa, and the stress from its OUTCAR, to which the script adds a correction for the finite basis (the Pulay stress):
       N       E                     dE             d eps       ncg     rms          rms(c)
DAV:   1    -0.690863339508E+02   -0.69086E+02   -0.13136E+00  5744   0.113E+01    0.185E+00
DAV:   2    -0.690849013750E+02    0.14326E-02   -0.85266E-02  7152   0.451E+00    0.117E+00
DAV:   3    -0.690861726277E+02   -0.12713E-02   -0.75241E-03  6968   0.113E+00    0.758E-01
DAV:   4    -0.690868408928E+02   -0.66827E-03   -0.24059E-03  6488   0.496E-01    0.117E-01
DAV:   5    -0.690868437794E+02   -0.28866E-05   -0.22190E-04  7048   0.181E-01    0.522E-02
DAV:   6    -0.690868467490E+02   -0.29695E-05   -0.35943E-05  6928   0.762E-02    0.244E-02
DAV:   7    -0.690868477437E+02   -0.99477E-06   -0.55717E-06  4512   0.237E-02
   1 F= -.69086848E+02 E0= -.69086848E+02  d E =-.429659E-62
  in kB      45.40289    46.11823    45.66892     0.00000     0.00000     0.16814
  external pressure =       45.73 kB  Pullay stress =        0.00 kB

PdS2Cl6 at 5 GPa, as DFT relaxed it:
P-1; a 4.681, b 5.514, c 7.637, α 100.5, β 98.2, γ 102.4
Pd 1a 0.000 0.000 0.000
S 2i 0.309 0.311 0.223
Cl 2i 0.039 0.553 0.240
Cl 2i 0.351 0.099 0.825
Cl 2i 0.293 0.195 0.458
Pd has 4 S/Cl at 2.26–2.30 Å; S–Cl contacts of 2.01–2.03 Å.

VASP's OSZICAR for PdS2Cl6 at 5 GPa, and the stress from its OUTCAR, to which the script adds a correction for the finite basis (the Pulay stress):
       N       E                     dE             d eps       ncg     rms          rms(c)
DAV:   1    -0.748236111025E+02   -0.74824E+02   -0.17558E+00  4690   0.108E+01    0.231E+00
DAV:   2    -0.748003985513E+02    0.23213E-01   -0.16908E-01  6608   0.676E+00    0.139E+00
DAV:   3    -0.748004367089E+02   -0.38158E-04   -0.27201E-02  5728   0.210E+00    0.878E-01
DAV:   4    -0.748007098215E+02   -0.27311E-03   -0.73847E-03  5848   0.628E-01    0.128E-01
DAV:   5    -0.748006840353E+02    0.25786E-04   -0.11382E-03  5780   0.303E-01    0.713E-02
DAV:   6    -0.748006697454E+02    0.14290E-04   -0.15614E-04  6368   0.160E-01    0.367E-02
DAV:   7    -0.748006701360E+02   -0.39057E-06   -0.27633E-05  4448   0.305E-02    0.121E-02
DAV:   8    -0.748006726153E+02   -0.24793E-05   -0.51904E-06  3072   0.148E-02
   1 F= -.74800673E+02 E0= -.74800673E+02  d E =-.789652E-11
  in kB      48.70073    48.41798    48.57217    -0.06672     0.04566    -0.00136
  external pressure =       48.56 kB  Pullay stress =        0.00 kB
